# Charges and bonding: Ga3CoCl6, polymorph S8

The nominal charges in Ga3CoCl6 are Ga +1, Co +3 and Cl -1.

Charges and bonding of Ga3CoCl6 in polymorph S8
Structure: S8 (P1), 40 atoms, standing for 100% of the weight at 300 K
That share includes any other orderings that were assigned to it
Spins: parallel, as relaxed; U − J: Co 2.4 eV, as calculated in VASP for this composition, chosen within the range tried to match HSE06's moment
Method: Bader basins of the density in r²SCAN+U with rVV10, by critic2

Bader charges (e) and basin volumes (Å³), as each element's mean (± is the change with lighter settings and to HSE06, and at least 0.01)
Ga: +1.03 ± 0.04, nominal charge +1, volume 14.9, sites from +0.94 to +1.61
Co: +0.45 ± 0.07, nominal charge +3, volume 13.3, sites from -0.50 to +1.26
Cl: -0.59 ± 0.01, nominal charge -1, volume 30.5, sites from -0.63 to -0.54
Nominal charges are assumed with the formula, for every polymorph alike, and need not be this structure's oxidation states

Hirshfeld charges (e), as each element's mean
Ga +0.24, Co -0.06, Cl -0.11

Least density on the line between neighbours (e/Å³), as a mean, with their mean distance and the ELF there
Ga–Co: 0.50 at 2.29 Å, ELF 0.41
Co–Cl: 0.47 at 2.28 Å, ELF 0.18
Ga–Cl: 0.45 at 2.36 Å, ELF 0.28

Range of the smooth density's electrostatic energy at the nuclei, among each element's sites (eV; not core levels: no exchange, correlation or one-centre terms)
Ga 0.61, Co 2.02, Cl 1.13

Moments of 0.1 μB or more, in spheres (radii Co 1.02 Å; the spin outside is missed, so projected moments can be larger)
Co +2.61, +2.61

Wall time and hardware
r²SCAN+rVV10+U, self-consistent (for the charges; the 2 passes that it took to settle the electrons), in VASP at 600 eV, 40 atoms of S8 (P1), 8 k-points, 240 bands: 2087 s on 60 CPU cores (AMD EPYC)
r²SCAN+rVV10+U, ELF of converged orbitals (for the charges), in VASP at 600 eV, 40 atoms of S8 (P1), 8 k-points, 240 bands: 14 s on 60 CPU cores (AMD EPYC)
r²SCAN+U, self-consistent (for the charges' error bars; the 2 passes that it took to settle the electrons), in VASP at 500 eV, 40 atoms of S8 (P1), 1 k-point, 236 bands: 1896 s on 16 CPU cores (AMD EPYC)
HSE06, self-consistent from converged r²SCAN+U orbitals (for the charges' error bars), in VASP at 500 eV, 40 atoms of S8 (P1), 1 k-point, 224 bands: 587 s on 16 CPU cores (AMD EPYC)
Bader basins in critic2, 40 atoms of S8 (P1), grid 180×180×192: 12.4 s with 16 CPU threads (AMD EPYC)
Hirshfeld charges in critic2, 40 atoms of S8 (P1), grid 180×180×192: 19.0 s with 16 CPU threads (AMD EPYC)
